# Searches of neighbouring compositions: NaTi3Al3Br4Cl18

DFT here is VASP in r²SCAN+rVV10. “The potential” is a learned interatomic potential.

TiBr2Cl2, as DFT relaxed it:
C2/c; a 10.746, b 10.747, c 10.724, α 90.0, β 118.9, γ 90.0
Ti 8f 0.424 0.363 0.875
Br 8f 0.697 0.122 0.352
Br 8f 0.547 0.853 0.103
Cl 8f 0.440 0.399 0.378
Cl 8f 0.160 0.119 0.372
Ti has 6 Br/Cl at 2.34–2.56 Å.

The relaxation of TiBr2Cl2 on the coarser k-mesh, printed by the script:
step   energy/eV  volume/Å³  force/(eV/Å)  pressure/GPa  cycles
   1  -242.34729    532.634        0.1806         0.797      10
   2  -242.35489    543.356        0.1789         0.491      15
   3  -242.36769    542.169        0.0052         0.068      12

VASP's OSZICAR for TiBr2Cl2, on the final 4×4×3 k-mesh:
       N       E                     dE             d eps       ncg     rms          rms(c)
DAV:   1    -0.242606765577E+03   -0.24261E+03   -0.34976E+00  5520   0.142E+01    0.379E+00
DAV:   2    -0.242621914625E+03   -0.15149E-01   -0.68710E-01  6544   0.160E+01    0.383E+00
DAV:   3    -0.242358064697E+03    0.26385E+00   -0.16966E-01  6168   0.103E+01    0.116E+00
DAV:   4    -0.242368634122E+03   -0.10569E-01   -0.40160E-02  6768   0.132E+00    0.263E-01
DAV:   5    -0.242367868875E+03    0.76525E-03   -0.46842E-03  6096   0.643E-01    0.123E-01
DAV:   6    -0.242367873951E+03   -0.50762E-05   -0.12628E-03  6376   0.182E-01    0.577E-02
DAV:   7    -0.242367852148E+03    0.21803E-04   -0.16297E-04  5304   0.887E-02    0.185E-02
DAV:   8    -0.242367850398E+03    0.17502E-05   -0.16808E-05  3248   0.287E-02
   1 F= -.24236785E+03 E0= -.24236785E+03  d E =-.282301E-13

TiBrCl3, as DFT relaxed it:
P1; a 7.304, b 7.399, c 10.796, α 109.4, β 108.7, γ 90.1
Ti 0.220 0.939 0.624
Ti 0.939 0.215 0.126
Ti 0.784 0.061 0.379
Ti 0.060 0.781 0.873
Br 0.188 0.430 0.143
Br 0.589 0.311 0.400
Br 0.807 0.568 0.853
Br 0.688 0.411 0.111
Cl 0.166 0.949 0.116
Cl 0.716 0.956 0.135
Cl 0.046 0.280 0.369
Cl 0.582 0.829 0.364
Cl 0.284 0.042 0.867
Cl 0.050 0.835 0.382
Cl 0.422 0.172 0.642
Cl 0.295 0.598 0.885
Cl 0.832 0.046 0.883
Cl 0.402 0.704 0.607
Cl 0.957 0.166 0.621
Cl 0.955 0.720 0.630
Ti has 6 Br/Cl at 2.19–2.57 Å.

The relaxation of TiBrCl3 on the coarser k-mesh, printed by the script:
step   energy/eV  volume/Å³  force/(eV/Å)  pressure/GPa  cycles
   1  -215.68849    508.667        0.2091         0.846      13
   2  -215.69544    518.906        0.2094         0.523      15
   3  -215.70806     517.49        0.0076         0.086      12

VASP's OSZICAR for TiBrCl3, on the final 4×4×3 k-mesh:
       N       E                     dE             d eps       ncg     rms          rms(c)
DAV:   1    -0.219837844715E+03   -0.21984E+03   -0.74170E+00  9624   0.481E+01    0.103E+01
DAV:   2    -0.216977369648E+03    0.28605E+01   -0.61742E+00  9680   0.417E+01    0.925E+00
DAV:   3    -0.215774582375E+03    0.12028E+01   -0.10625E+00  9288   0.315E+01    0.269E+00
DAV:   4    -0.215707699793E+03    0.66883E-01   -0.55451E-01  9976   0.479E+00    0.110E+00
DAV:   5    -0.215711256253E+03   -0.35565E-02   -0.75000E-02 10640   0.295E+00    0.564E-01
DAV:   6    -0.215709629339E+03    0.16269E-02   -0.17178E-02 10072   0.178E+00    0.320E-01
DAV:   7    -0.215708306859E+03    0.13225E-02   -0.39458E-03 10504   0.882E-01    0.148E-01
DAV:   8    -0.215708610815E+03   -0.30396E-03   -0.12799E-03 10088   0.296E-01    0.147E-01
DAV:   9    -0.215708193997E+03    0.41682E-03   -0.37562E-04  9992   0.395E-01    0.364E-02
DAV:  10    -0.215708238864E+03   -0.44867E-04   -0.30794E-04  8752   0.752E-02    0.195E-02
DAV:  11    -0.215708235221E+03    0.36424E-05   -0.46997E-05  7240   0.779E-02
   1 F= -.21570824E+03 E0= -.21570824E+03  d E =-.247055E-50

TiBr3Cl, as DFT relaxed it:
P-1; a 7.474, b 7.660, c 11.136, α 109.3, β 108.6, γ 90.1
Ti 2i 0.562 0.289 0.881
Ti 2i 0.279 0.561 0.370
Br 2i 0.557 0.330 0.378
Br 2i 0.556 0.791 0.371
Br 2i 0.067 0.316 0.347
Br 2i 0.679 0.919 0.130
Br 2i 0.189 0.896 0.102
Br 2i 0.917 0.201 0.615
Cl 2i 0.226 0.463 0.136
Cl 2i 0.666 0.460 0.115
Ti has 6 Br/Cl at 2.34–2.73 Å.

The relaxation of TiBr3Cl on the coarser k-mesh, printed by the script:
step   energy/eV  volume/Å³  force/(eV/Å)  pressure/GPa  cycles
   1  -268.89017    553.168        0.1748         0.852      11
   2  -268.90373    564.303        0.1694         0.539      15
   3  -268.91769    566.141        0.0064         0.052      13

VASP's OSZICAR for TiBr3Cl, on the final 4×3×3 k-mesh:
       N       E                     dE             d eps       ncg     rms          rms(c)
DAV:   1    -0.269054828558E+03   -0.26905E+03   -0.35126E+00  6246   0.128E+01    0.294E+00
DAV:   2    -0.269084454786E+03   -0.29626E-01   -0.48140E-01  7288   0.127E+01    0.311E+00
DAV:   3    -0.268910013654E+03    0.17444E+00   -0.11217E-01  7064   0.825E+00    0.847E-01
DAV:   4    -0.268918424330E+03   -0.84107E-02   -0.25826E-02  7520   0.128E+00    0.275E-01
DAV:   5    -0.268918334839E+03    0.89491E-04   -0.42190E-03  7424   0.808E-01    0.153E-01
DAV:   6    -0.268918016352E+03    0.31849E-03   -0.80710E-04  7456   0.343E-01    0.687E-02
DAV:   7    -0.268918050553E+03   -0.34202E-04   -0.32200E-04  7160   0.888E-02    0.233E-02
DAV:   8    -0.268918048253E+03    0.23006E-05   -0.20624E-05  4296   0.349E-02
   1 F= -.26891805E+03 E0= -.26891805E+03  d E =-.134689E-51

Ti3Br4Cl8, as DFT relaxed it:
P1; a 9.601, b 9.655, c 10.394, α 88.7, β 71.9, γ 60.8
Ti 0.152 0.301 0.199
Ti 0.522 0.368 0.136
Ti 0.815 0.971 0.535
Ti 0.188 0.034 0.473
Ti 0.484 0.637 0.864
Ti 0.857 0.699 0.804
Br 0.817 0.206 0.040
Br 0.496 0.396 0.366
Br 0.857 0.466 0.292
Br 0.181 0.269 0.968
Br 0.483 0.870 0.379
Br 0.843 0.941 0.305
Br 0.152 0.538 0.711
Br 0.189 0.799 0.955
Cl 0.476 0.149 0.131
Cl 0.166 0.285 0.442
Cl 0.506 0.385 0.893
Cl 0.199 0.519 0.204
Cl 0.140 0.818 0.467
Cl 0.833 0.952 0.776
Cl 0.161 0.063 0.689
Cl 0.538 0.120 0.625
Cl 0.173 0.050 0.231
Cl 0.862 0.188 0.541
Cl 0.810 0.482 0.796
Cl 0.499 0.620 0.106
Cl 0.828 0.726 0.021
Cl 0.514 0.609 0.647
Cl 0.840 0.717 0.563
Cl 0.532 0.853 0.871
Ti has 6 Br/Cl at 2.19–2.58 Å.

The relaxation of Ti3Br4Cl8 on the coarser k-mesh, printed by the script:
step   energy/eV  volume/Å³  force/(eV/Å)  pressure/GPa  cycles
   1  -336.83204     775.82        0.2106         0.823      12
   2  -336.84361    791.434        0.2095         0.498      16
   3  -336.86181    789.627        0.0058         0.089      11

VASP's OSZICAR for Ti3Br4Cl8, on the final 3×3×3 k-mesh:
       N       E                     dE             d eps       ncg     rms          rms(c)
DAV:   1    -0.337452138090E+03   -0.33745E+03   -0.58640E+00  7088   0.181E+01    0.550E+00
DAV:   2    -0.337289612359E+03    0.16253E+00   -0.13493E+00  7840   0.171E+01    0.523E+00
DAV:   3    -0.336861256012E+03    0.42836E+00   -0.28641E-01  7344   0.124E+01    0.177E+00
DAV:   4    -0.336865540565E+03   -0.42846E-02   -0.88352E-02  8200   0.266E+00    0.561E-01
DAV:   5    -0.336864808685E+03    0.73188E-03   -0.30621E-02  7848   0.143E+00    0.283E-01
DAV:   6    -0.336863971294E+03    0.83739E-03   -0.29567E-03  8104   0.580E-01    0.173E-01
DAV:   7    -0.336863821625E+03    0.14967E-03   -0.97589E-04  7936   0.169E-01    0.940E-02
DAV:   8    -0.336863799603E+03    0.22022E-04   -0.38343E-04  7680   0.118E-01    0.301E-02
DAV:   9    -0.336863802298E+03   -0.26951E-05   -0.15041E-05  3968   0.586E-02
   1 F= -.33686380E+03 E0= -.33686380E+03  d E =-.211463E-37

The lowest of them:
P1; a 6.736, b 6.951, c 8.799, α 90.7, β 103.3, γ 94.8
Na 0.536 0.158 0.205
Al 0.978 0.112 0.951
Al 0.577 0.400 0.728
Al 0.653 0.727 0.398
Cl 0.854 0.980 0.423
Cl 0.372 0.769 0.244
Cl 0.479 0.445 0.934
Cl 0.411 0.200 0.559
Cl 0.688 0.986 0.970
Cl 0.576 0.696 0.634
Cl 0.138 0.257 0.162
Cl 0.908 0.357 0.780
Cl 0.790 0.475 0.358
Cl 0.145 0.931 0.849
Na has 6 Cl at 2.77–3.11 Å; Al has 4 Cl at 2.08–2.29 Å.

The lowest of them:
P1; a 6.306, b 8.937, c 9.943, α 77.5, β 89.7, γ 81.9
Na 0.808 0.101 0.032
Na 0.193 0.400 0.469
Al 0.724 0.625 0.540
Al 0.277 0.875 0.959
Al 0.751 0.066 0.461
Al 0.249 0.434 0.039
Cl 0.094 0.053 0.812
Cl 0.847 0.617 0.344
Cl 0.407 0.466 0.215
Cl 0.562 0.203 0.578
Cl 0.188 0.666 0.892
Cl 0.813 0.833 0.608
Cl 0.939 0.373 0.078
Cl 0.060 0.128 0.422
Cl 0.613 0.859 0.951
Cl 0.387 0.642 0.549
Cl 0.437 0.296 0.923
Cl 0.593 0.033 0.285
Cl 0.154 0.882 0.156
Cl 0.905 0.447 0.688
Na has 6 Cl at 2.78–2.90 Å; Al has 4 Cl at 2.11–2.25 Å.

The lowest states of the two searches for TiBrCl3, in the potential:
group  atoms  Å³/atom  meV/atom
P1        20    25.43       0.0
P1        20    25.44       0.1
C2        20    25.47       0.6
P1        20    25.49       0.8
P1        20    25.46       0.9
P1        20    25.46       0.9
P1        20    25.48       1.0
P2        60    25.45       1.0
P1        20    25.46       1.0
P1        20    25.46       1.1
P2        10    25.41       1.3
P2        20    25.48       1.4

The lowest of them:
P1; a 7.243, b 7.323, c 10.788, α 109.2, β 108.6, γ 90.1
Ti 0.220 0.939 0.624
Ti 0.939 0.215 0.126
Ti 0.784 0.061 0.378
Ti 0.060 0.782 0.873
Br 0.187 0.432 0.142
Br 0.588 0.312 0.399
Br 0.808 0.566 0.853
Br 0.687 0.411 0.111
Cl 0.167 0.949 0.116
Cl 0.717 0.953 0.136
Cl 0.048 0.279 0.368
Cl 0.581 0.829 0.365
Cl 0.283 0.045 0.866
Cl 0.050 0.833 0.383
Cl 0.423 0.173 0.642
Cl 0.296 0.597 0.885
Cl 0.831 0.046 0.883
Cl 0.404 0.703 0.608
Cl 0.956 0.168 0.620
Cl 0.954 0.721 0.631
Ti has 6 Br/Cl at 2.18–2.55 Å.

The lowest states of the two searches for TiBr2Cl2, in the potential:
group  atoms  Å³/atom  meV/atom
C2/c      20    26.63       0.0
P2/c      10    26.63       1.0
P1        20    26.62       2.1
P1        20    26.62       2.2
P1        30    26.63       2.3
P1        30    26.64       2.4
P1        20    26.63       2.4
P1        20    26.64       2.5
P1        30    26.64       2.5
P1        20    26.64       2.5
P1        30    26.64       2.5
P1        30    26.65       2.6

The lowest of them:
C2/c; a 10.641, b 10.644, c 10.709, α 90.0, β 118.6, γ 90.0
Ti 8f 0.424 0.363 0.875
Br 8f 0.696 0.123 0.353
Br 8f 0.547 0.854 0.104
Cl 8f 0.440 0.398 0.378
Cl 8f 0.161 0.118 0.372
Ti has 6 Br/Cl at 2.33–2.55 Å.

The lowest states of the two searches for TiBr3Cl, in the potential:
group  atoms  Å³/atom  meV/atom
P-1       20    27.66       0.0
P-1       20    27.66       0.0
P1        20    27.64       0.8
P1        20    27.65       0.8
P1        20    27.66       0.9
P1        20    27.62       1.0
P1        20    27.61       1.0
P1        20    27.67       1.1
P1        20    27.67       1.2
P1        20    27.69       1.2
P1        20    27.69       1.2
P1        20    27.69       1.4

The lowest of them:
P-1; a 7.391, b 7.557, c 11.121, α 109.1, β 108.4, γ 90.2
Ti 2i 0.561 0.288 0.880
Ti 2i 0.278 0.560 0.370
Br 2i 0.556 0.328 0.379
Br 2i 0.558 0.790 0.371
Br 2i 0.065 0.315 0.350
Br 2i 0.679 0.922 0.130
Br 2i 0.187 0.897 0.104
Br 2i 0.917 0.198 0.616
Cl 2i 0.228 0.460 0.136
Cl 2i 0.668 0.460 0.114
Ti has 6 Br/Cl at 2.33–2.70 Å.

The lowest states of the two searches for Ti3Br4Cl8, in the potential:
group  atoms  Å³/atom  meV/atom
P1        30    25.86       0.0
P1        30    25.87       0.0
P-1       30    25.88       0.1
P1        30    25.87       0.1
P1        30    25.87       0.2
P-1       30    25.88       0.3
P1        30    25.83       1.7
P1        30    25.82       1.7
P1        30    25.83       1.8
P-1       30    25.84       1.8
P1        30    25.85       1.8
P1        30    25.80       2.4

The lowest of them:
P1; a 9.531, b 9.661, c 10.296, α 88.6, β 72.0, γ 60.6
Ti 0.152 0.302 0.199
Ti 0.523 0.367 0.136
Ti 0.814 0.971 0.535
Ti 0.188 0.034 0.472
Ti 0.484 0.636 0.864
Ti 0.856 0.699 0.805
Br 0.819 0.206 0.040
Br 0.497 0.396 0.367
Br 0.856 0.466 0.292
Br 0.181 0.269 0.967
Br 0.484 0.870 0.380
Br 0.841 0.941 0.304
Br 0.153 0.539 0.711
Br 0.188 0.798 0.955
Cl 0.477 0.149 0.131
Cl 0.167 0.285 0.442
Cl 0.507 0.384 0.893
Cl 0.199 0.520 0.204
Cl 0.140 0.818 0.466
Cl 0.832 0.952 0.777
Cl 0.161 0.062 0.690
Cl 0.536 0.121 0.624
Cl 0.173 0.050 0.230
Cl 0.861 0.188 0.541
Cl 0.811 0.482 0.796
Cl 0.499 0.620 0.106
Cl 0.828 0.726 0.023
Cl 0.514 0.608 0.646
Cl 0.840 0.718 0.563
Cl 0.531 0.853 0.872
Ti has 6 Br/Cl at 2.18–2.56 Å.

The lowest states of the two searches for TiAlCl7, in the potential:
group  atoms  Å³/atom  meV/atom
P-1       18    23.12       0.0
P-1       18    23.26       1.0
C2/m      18    23.28       1.7
C2        18    22.98       4.1
P1        18    24.23      14.2
P21       18    25.39      16.6
P21       18    25.39      16.6
P-1       18    25.49      17.7
P21       18    26.21      19.8
P21       18    26.20      19.8
P-1       18    26.21      20.9
P-1       18    26.22      20.9

The lowest of them:
P-1; a 5.911, b 6.745, c 10.838, α 92.2, β 105.4, γ 90.6
Ti 2i 0.850 0.196 0.197
Al 2i 0.432 0.362 0.362
Cl 2i 0.614 0.665 0.434
Cl 2i 0.508 0.393 0.162
Cl 2i 0.226 0.807 0.586
Cl 2i 0.104 0.745 0.990
Cl 2i 0.080 0.509 0.287
Cl 2i 0.686 0.902 0.152
Cl 2i 0.223 0.062 0.294
Ti has 6 Cl at 2.17–2.51 Å; Al has 6 Cl at 2.28–2.35 Å.

The lowest states of the two searches for TiAlBrCl6, in the potential:
group  atoms  Å³/atom  meV/atom
P1        18    26.01       0.0
P21       18    26.05       0.1
P21       18    26.02       0.3
P1        18    26.04       0.3
P1        18    26.09       0.7
P1        18    26.05       0.7
P1        18    27.01       4.6
P1        18    27.03       5.0
P1        18    26.14       5.5
P1        18    26.11       5.6
P1        18    26.16       5.9
P1        18    26.26       5.9

The lowest of them:
P1; a 5.781, b 6.232, c 13.338, α 77.0, β 89.9, γ 89.5
Ti 0.810 0.180 0.190
Ti 0.312 0.817 0.809
Al 0.719 0.099 0.642
Al 0.216 0.899 0.360
Br 0.590 0.031 0.077
Br 0.068 0.384 0.074
Cl 0.100 0.957 0.914
Cl 0.585 0.443 0.219
Cl 0.093 0.553 0.782
Cl 0.560 0.628 0.917
Cl 0.061 0.223 0.344
Cl 0.567 0.776 0.657
Cl 0.608 0.321 0.510
Cl 0.107 0.680 0.493
Cl 0.567 0.163 0.782
Cl 0.065 0.832 0.221
Cl 0.587 0.906 0.349
Cl 0.090 0.091 0.653
Ti has 5 Br/Cl at 2.17–2.58 Å; Al has 4 Cl at 2.07–2.18 Å.

The lowest states of the two searches for NaTi2Cl9, in the potential:
group  atoms  Å³/atom  meV/atom
P-1       24    24.77       0.0
P1        24    24.99       1.3
P1        24    25.32       1.6
P1        24    25.26       2.1
P1        24    25.26       2.1
P-3       24    25.36       3.7
P-1       24    25.08       4.6
P1        24    25.12       4.7
P1        24    25.23       4.7
Pna21     48    25.44       5.1
P21       48    25.61       5.6
P21       24    25.57       6.0

The lowest of them:
P1; a 6.214, b 8.939, c 10.976, α 90.8, β 90.2, γ 102.8
Na 0.336 0.044 0.583
Na 0.665 0.456 0.417
Ti 0.742 0.772 0.763
Ti 0.628 0.386 0.769
Ti 0.373 0.114 0.231
Ti 0.257 0.728 0.237
Cl 0.944 0.903 0.907
Cl 0.902 0.892 0.598
Cl 0.455 0.885 0.774
Cl 0.277 0.254 0.765
Cl 0.742 0.263 0.603
Cl 0.759 0.263 0.910
Cl 0.241 0.238 0.091
Cl 0.259 0.238 0.397
Cl 0.723 0.246 0.235
Cl 0.544 0.615 0.226
Cl 0.099 0.609 0.402
Cl 0.054 0.597 0.094
Cl 0.029 0.918 0.248
Cl 0.487 0.929 0.378
Cl 0.453 0.923 0.093
Cl 0.971 0.582 0.752
Cl 0.513 0.571 0.622
Cl 0.546 0.577 0.907
Na has 6 Cl at 2.72–2.83 Å; Ti has 6 Cl at 2.17–2.54 Å.

The lowest states of the two searches for NaTiAlCl8, in the potential:
group  atoms  Å³/atom  meV/atom
P-1       22    28.15       0.0
P-1       22    28.14       0.0
P-1       22    27.96       0.3
P-1       22    27.62       0.3
P-1       22    27.60       0.3
P1        22    28.03       0.3
P21       22    28.24       0.7
P1        22    28.23       0.7
P1        22    28.27       0.9
P1        22    28.28       0.9
P-1       22    28.45       1.7
P1        22    28.03       2.4

The lowest of them:
P1; a 6.730, b 6.743, c 13.927, α 95.7, β 98.7, γ 94.1
Na 0.629 0.007 0.940
Na 0.070 0.565 0.020
Ti 0.041 0.965 0.374
Ti 0.660 0.604 0.585
Al 0.111 0.011 0.873
Al 0.589 0.558 0.087
Cl 0.221 0.089 0.275
Cl 0.983 0.642 0.342
Cl 0.328 0.999 0.779
Cl 0.718 0.927 0.618
Cl 0.920 0.250 0.858
Cl 0.479 0.480 0.685
Cl 0.780 0.320 0.102
Cl 0.757 0.099 0.365
Cl 0.903 0.748 0.855
Cl 0.944 0.470 0.596
Cl 0.206 0.033 0.521
Cl 0.371 0.570 0.181
Cl 0.267 0.035 0.021
Cl 0.496 0.536 0.438
Cl 0.432 0.533 0.939
Cl 0.795 0.822 0.105
Na has 6 Cl at 2.78–2.94 Å; Ti has 4 Cl at 2.16–2.18 Å; Al has 4 Cl at 2.11–2.15 Å.
